# Phonons of CsZn2Cl5 in DFT: Cs6KTlZn6Au4Cl24

Calculated with VASP (r²SCAN+rVV10) and phonopy.

## The displacements

| Run | Atom | Displacement (Å) | Energy above the undisplaced cell (meV) | Restoring force over displacement (eV/Å²) | Electronic steps |
| --- | --- | --- | --- | --- | --- |
| 1 | Cl 1 | 0.0000 −0.0171 0.0104 | 0.74 | 3.911 | 13 |
| 2 | Cl 1 | 0.0000 0.0171 0.0104 | 0.71 | 4.064 | 13 |
| 3 | Cl 1 | −0.0175 0.0000 −0.0097 | 0.34 | 1.864 | 11 |
| 4 | Cl 5 | 0.0000 −0.0171 0.0104 | 0.55 | 2.501 | 12 |
| 5 | Cl 5 | 0.0000 0.0171 0.0104 | 1.16 | 7.268 | 12 |
| 6 | Cl 5 | −0.0175 0.0000 −0.0097 | 1.31 | 6.962 | 12 |
| 7 | Cl 9 | 0.0000 −0.0171 0.0104 | 1.67 | 6.834 | 13 |
| 8 | Cl 9 | −0.0175 0.0000 −0.0097 | 0.40 | 3.245 | 11 |
| 9 | Zn 41 | 0.0000 −0.0171 0.0104 | 1.71 | 8.060 | 13 |
| 10 | Zn 41 | 0.0000 0.0171 0.0104 | 1.58 | 7.857 | 13 |
| 11 | Zn 41 | −0.0175 0.0000 −0.0097 | 1.54 | 8.485 | 12 |
| 12 | Cs 57 | 0.0000 −0.0171 0.0104 | 0.39 | 1.386 | 13 |
| 13 | Cs 57 | −0.0175 0.0000 −0.0097 | 0.22 | 1.466 | 14 |
| 14 | Cl 1 | 0.0000 0.0171 −0.0104 | 0.86 | 3.975 | 11 |
| 15 | Cl 1 | 0.0000 −0.0171 −0.0104 | 0.91 | 3.976 | 11 |
| 16 | Cl 1 | 0.0175 0.0000 0.0097 | 0.41 | 1.823 | 11 |
| 17 | Cl 5 | 0.0000 0.0171 −0.0104 | 0.49 | 2.545 | 13 |
| 18 | Cl 5 | 0.0000 −0.0171 −0.0104 | 1.66 | 6.730 | 13 |
| 19 | Cl 5 | 0.0175 0.0000 0.0097 | 1.42 | 6.648 | 12 |
| 20 | Cl 9 | 0.0000 0.0171 −0.0104 | 1.19 | 7.375 | 12 |
| 21 | Cl 9 | 0.0175 0.0000 0.0097 | 0.92 | 3.252 | 12 |
| 22 | Zn 41 | 0.0000 0.0171 −0.0104 | 1.43 | 8.067 | 12 |
| 23 | Zn 41 | 0.0000 −0.0171 −0.0104 | 1.45 | 7.227 | 13 |
| 24 | Zn 41 | 0.0175 0.0000 0.0097 | 1.91 | 8.688 | 12 |
| 25 | Cs 57 | 0.0000 0.0171 −0.0104 | 0.20 | 1.466 | 14 |
| 26 | Cs 57 | 0.0175 0.0000 0.0097 | 0.39 | 1.456 | 14 |

## The run that the report quotes

```
DAV:   6    -0.683499017098E+03   -0.61494E-03   -0.63111E-03   896   0.845E-01    0.112E-01
DAV:   7    -0.683499118351E+03   -0.10125E-03   -0.14247E-03  1024   0.630E-01    0.669E-02
DAV:   8    -0.683499123316E+03   -0.49645E-05   -0.30056E-04  1208   0.222E-01    0.338E-02
DAV:   9    -0.683499071620E+03    0.51696E-04   -0.79402E-05   920   0.146E-01    0.105E-02
DAV:  10    -0.683499053255E+03    0.18365E-04   -0.32868E-05   728   0.696E-02    0.527E-03
DAV:  11    -0.683499056606E+03   -0.33518E-05   -0.17132E-05   752   0.442E-02    0.402E-03
DAV:  12    -0.683499054981E+03    0.16251E-05   -0.30853E-06   504   0.230E-02
   1 F= -.68349905E+03 E0= -.68349905E+03  d E =-.263117E-14
```

```
  FREE ENERGIE OF THE ION-ELECTRON SYSTEM (eV)
  ---------------------------------------------------
  free  energy   TOTEN  =      -683.49905498 eV

  energy  without entropy=     -683.49905498  energy(sigma->0) =     -683.49905498
 POSITION                                       TOTAL-FORCE (eV/Angst)
 -----------------------------------------------------------------------------------
     -2.95659      9.05632      3.92436        -0.004257      0.000436      0.000094
     -8.90687     -1.80609     -2.71978        -0.003883      0.000205     -0.000491
     -2.95659     -1.80609      3.92436        -0.004630      0.002955     -0.000582
     -8.90687     -1.80609      3.92436        -0.003642      0.000732     -0.000264
     -0.05694      1.76155      6.16737        -0.073149      0.009697      0.007638
     -6.00722      1.76155      6.16737        -0.001993      0.000776      0.007727
     -0.05694     -9.10086      6.16737        -0.006053      0.001589      0.008859
     -6.00722      1.76155     -0.47678        -0.003899      0.002004      0.009239
     -2.97514      0.00000      7.35514         0.000420      0.007301     -0.026338
     -8.92542      0.00000      7.35514         0.000946      0.000503     -0.016511
     -2.97514     -0.00000      0.71099         0.000108      0.000063     -0.014997
     -8.92542      0.00000      0.71099         0.001849     -0.001929     -0.016351
     -2.99369      1.80609      3.92436        -0.034754      0.000287     -0.127029
     -8.94396      1.80609      3.92436         0.005707     -0.002328      0.000757
     -2.99369     -9.05632      3.92436         0.003867     -0.002245      0.000951
     -8.94396      1.80609     -2.71978         0.006292     -0.002412     -0.001770
     -3.03208     -7.19275      7.12092        -0.005604     -0.003100     -0.007254
     -8.98235      3.66966      0.47678        -0.000821     -0.001928     -0.008182
     -3.03208      3.66966      7.12092        -0.010051     -0.007136     -0.011157
     -8.98235     -7.19275      0.47678        -0.004668     -0.003624     -0.008806
     -5.93173      7.23730      2.71978        -0.003830     -0.002198      0.000372
    -11.88201     -3.62511     -3.92436        -0.004654     -0.001331      0.000326
     -5.93173     -3.62511      2.71978        -0.003773     -0.001699      0.000412
    -11.88201     -3.62511      2.71978        -0.004561     -0.002491      0.000066
     -0.01855      3.62511      2.71978         0.003068      0.000136      0.000001
     -5.96882      3.62511      2.71978         0.005630     -0.000244      0.001695
     -0.01855      3.62511      9.36393         0.004294      0.003333      0.004690
     -5.96882     -7.23730      2.71978         0.004219      0.000247     -0.000827
     -2.91820     -3.66966      7.12092         0.005021      0.001796     -0.008960
     -8.86848      7.19275      0.47678         0.006273      0.002047     -0.008558
     -2.91820      7.19275      7.12092         0.004877      0.002274     -0.008519
     -8.86848     -3.66966      0.47678         0.006542      0.001224     -0.008273
     -5.89334     -1.76155     -0.47678         0.006278     -0.002938      0.008684
    -11.84362     -1.76155     -0.47678         0.005575     -0.005231      0.009177
     -5.89334     -1.76155      6.16737         0.005656     -0.002706      0.007521
    -11.84362      9.10086     -0.47678         0.005683     -0.002647      0.008635
      0.00000      5.43120      5.93316        -0.001236      0.004857      0.016484
     -5.95028      5.43120      5.93316        -0.000119     -0.001185      0.015912
      0.00000     -5.43120      5.93316        -0.000074     -0.000838      0.016659
     -5.95028     -5.43120      5.93316         0.000494     -0.000576      0.016784
     -2.38924      1.76453      6.00252         0.108442     -0.005145      0.133400
     -8.32206      1.76453      6.01227        -0.011242      0.003343     -0.011999
     -2.37178     -9.09788      6.01227        -0.005019      0.003759     -0.013872
     -8.32206      1.76453     -0.63188        -0.011974      0.004567     -0.010724
     -0.60336     -3.66667      7.27602         0.007820      0.005220      0.010281
     -6.55364     -3.66667      7.27602         0.004856      0.003021      0.011295
     -0.60336      7.19574      7.27602         0.008090      0.001259      0.009897
     -6.55364     -3.66667      0.63188         0.004847      0.004151      0.011324
     -3.57850     -1.76453     -0.63188         0.006249     -0.000976     -0.007159
     -9.52877     -1.76453     -0.63188         0.005316      0.002667     -0.005686
     -3.57850     -1.76453      6.01227         0.006919     -0.001747     -0.002221
     -9.52877     -1.76453      6.01227         0.006274     -0.000386     -0.006611
     -5.34692      3.66667      0.63188        -0.008348      0.000311      0.003861
    -11.29720      3.66667      0.63188        -0.014599     -0.018282     -0.003241
     -5.34692      3.66667      7.27602        -0.007013      0.006026      0.010571
    -11.29720     -7.19574      0.63188        -0.007237      0.000823      0.005759
     -2.97514      5.43120      3.73305         0.001410      0.003583     -0.009144
     -8.92542      5.43120      3.73305        -0.001382     -0.000569     -0.009712
     -2.97514     -5.43120      3.73305         0.001111     -0.001005     -0.009007
     -8.92542     -5.43120      3.73305        -0.000804     -0.001166     -0.008087
      0.00000     -0.00000      9.55524         0.000063      0.001654      0.005086
     -5.95028     -0.00000      9.55524        -0.000645     -0.000866      0.009842
      0.00000      0.00000      2.91109         0.003786     -0.000881      0.011607
     -5.95028     -0.00000      2.91109        -0.004066     -0.003035      0.006725
 -----------------------------------------------------------------------------------
    total drift:                               -0.002116      0.043767      0.002255
```

## Frequencies at the wave vectors that the supercell holds, in THz

(−0.250, 0.500, 0.500): 1.06 1.06 1.33 1.33 1.38 1.38 1.55 1.55 1.68 1.68 1.92 1.92 2.22 2.22 2.28 2.28 2.60 2.60 2.67 2.67 2.87 2.87 3.01 3.01 3.53 3.53 3.69 3.69 3.87 3.87 4.17 4.17 6.91 6.91 7.43 7.43 7.72 7.72 7.88 7.88 8.31 8.31 8.86 8.86 10.45 10.45 10.75 10.75

(0.500, 0.000, 0.000): 1.17 1.17 1.25 1.25 1.53 1.53 1.59 1.59 1.64 1.64 1.82 1.82 2.01 2.01 2.27 2.27 2.38 2.38 2.62 2.62 3.19 3.19 3.31 3.31 3.55 3.55 3.70 3.70 3.80 3.80 4.23 4.23 7.24 7.24 7.45 7.45 7.54 7.54 7.84 7.84 8.54 8.54 8.91 8.91 10.41 10.41 10.47 10.47

Further known sources of error: the form of the fit or interpolation.
